# A search for the first reaction for S9: VCo5F20

Its self-consistent runs, the preliminary ones and those for corrections included. Energies and band edges depend on the cutoff and k-points, and different programs and functionals share no zero
| Program | Functional | Cutoff (eV) | Cell | Å³/atom | k-points | Energy (eV) | Pressure (GPa) | Largest force (eV/Å) |
| --- | --- | --- | --- | --- | --- | --- | --- | --- |
| VASP | r2scan+rvv10 (spin) | 500 | Co2F6 | 10.287 | 13 | −61.10685 |  | 0.7741 |
| VASP | r2scan+rvv10 (spin) | 600 | Co2F6 | 11.210 | 16 | −61.63579 | 0.142 | 0.0008 |
| VASP | r2scan+rvv10 | 500 | Co2F6 | 11.210 | 24 | −61.06264 |  | 0.6143 |
| VASP | r2scan+rvv10 (spin) | 500 | Co2F6 | 11.210 | 24 | −61.56813 |  | 0.0113 |
| VASP | r2scan+rvv10 (spin) | 500 | Co2F6 | 11.210 | 24 | −61.91946 |  | 0.1611 |
| VASP | r2scan+rvv10 (spin) | 500 | Co4F12 | 11.210 | 36 | −123.59545 |  | 0.3190 |
| VASP | r2scan+rvv10 (spin) | 500 | Co2F6 | 11.210 | 28 | −61.56784 |  | 0.0105 |
| VASP | r2scan+rvv10 (spin) | 500 | Co4F12 | 11.210 | 12 | −123.51004 |  | 0.1701 |
| VASP | r2scan+rvv10 (spin) | 500 | Co4F12 | 11.210 | 36 | −123.82181 |  | 0.6483 |
| VASP | r2scan+rvv10 (spin) | 500 | Co4F12 | 11.210 | 31 | −123.52219 |  | 0.2029 |
| VASP | r2scan+rvv10 (spin) | 600 | Co4F12 | 11.358 | 12 | −124.18836 | −0.048 | 0.0091 |
| VASP | r2scan+rvv10 (spin) | 500 | V8F40 | 13.393 | 5 | −380.37592 |  | 0.5050 |
| VASP | r2scan+rvv10 | 600 | V8F40 | 12.939 | 4 | −380.45086 | −0.016 | 0.0165 |
| VASP | r2scan+rvv10 | 600 | V8F40 | 12.939 | 15 | −380.45245 | −0.009 | 0.0163 |
| VASP | r2scan+rvv10 (spin) | 500 | F4 | 16.223 | 26 | −11.47967 |  | 0.2208 |
| VASP | r2scan+rvv10 | 600 | F4 | 12.840 | 18 | −11.53380 | 0.093 | 0.0359 |
| VASP | r2scan+rvv10 | 600 | F4 | 13.051 | 21 | −11.53626 | −0.014 | 0.0031 |
| VASP | r2scan+rvv10 | 600 | F4 | 13.051 | 105 | −11.53536 | −0.111 | 0.0037 |
| VASP | r2scan+rvv10 (spin) | 500 | Mg2F4 | 10.788 | 20 | −42.61829 |  | 0.0567 |
| VASP | r2scan+rvv10 | 600 | Mg2F4 | 10.663 | 16 | −42.62235 | −0.072 | 0.0026 |
| VASP | r2scan+rvv10 | 600 | Mg2F4 | 10.663 | 63 | −42.62247 | −0.071 | 0.0030 |
| VASP | r2scan+rvv10 (spin) | 500 | Mg2F4 | 10.794 | 15 | −42.63151 |  | 0.0286 |
| VASP | r2scan+rvv10 | 600 | Mg2F4 | 10.663 | 12 | −42.62252 | −0.068 | 0.0003 |
| VASP | r2scan+rvv10 | 600 | Mg2F4 | 10.663 | 42 | −42.62253 | −0.066 | 0.0005 |
| VASP | r2scan+rvv10 (spin) | 500 | Mg4F8 | 10.657 | 12 | −85.18951 |  | 0.0199 |
| VASP | r2scan+rvv10 | 600 | Mg4F8 | 10.514 | 12 | −85.16950 | −0.092 | 0.0021 |
| VASP | r2scan+rvv10 | 600 | Mg4F8 | 10.514 | 39 | −85.16970 | −0.090 | 0.0026 |
| VASP | r2scan+rvv10 (spin) | 500 | Mg2Co2F10 | 11.234 | 13 | −103.41444 |  | 1.6887 |
| VASP | r2scan+rvv10 (spin) | 600 | Mg2Co2F10 | 11.757 | 13 | −104.09735 | 0.073 | 0.0368 |
| VASP | r2scan+rvv10 | 500 | Mg2Co2F10 | 11.757 | 13 | −102.80665 |  | 1.4221 |
| VASP | r2scan+rvv10 (spin) | 500 | Mg2Co2F10 | 11.757 | 13 | −104.05372 |  | 0.0363 |
| VASP | r2scan+rvv10 (spin) | 500 | Mg2Co2F10 | 11.757 | 13 | −104.08460 |  | 0.0982 |
| VASP | r2scan+rvv10 (spin) | 500 | Mg4Co4F20 | 11.757 | 8 | −208.15207 |  | 0.0980 |
| VASP | r2scan+rvv10 (spin) | 500 | Mg4Co4F20 | 11.757 | 8 | −208.09480 |  | 0.0352 |
| VASP | r2scan+rvv10 | 600 | Mg2Co2F10 | 10.949 | 8 | −103.59513 | −0.059 | 0.0039 |
| VASP | r2scan+rvv10 | 600 | Mg2Co2F10 | 10.949 | 47 | −103.59626 | 0.014 | 0.0037 |
| VASP | r2scan+rvv10 (spin) | 600 | Mg2Co2F10 | 11.757 | 42 | −104.12283 | −0.070 | 0.1086 |
| VASP | r2scan+rvv10 (spin) | 600 | Mg2Co2F10 | 11.757 | 42 | −104.09169 | 0.016 | 0.0368 |
| VASP | r2scan+rvv10 (spin) | 500 | Mg4Co4F20 | 11.591 | 9 | −206.44099 |  | 1.4480 |
| VASP | r2scan+rvv10 (spin) | 600 | Mg4Co4F20 | 11.551 | 9 | −207.87062 | 0.050 | 0.0282 |
| VASP | r2scan+rvv10 | 500 | Mg4Co4F20 | 11.551 | 7 | −205.41990 |  | 1.3213 |
| VASP | r2scan+rvv10 (spin) | 500 | Mg4Co4F20 | 11.551 | 7 | −207.79120 |  | 0.0424 |
| VASP | r2scan+rvv10 (spin) | 500 | Mg4Co4F20 | 11.551 | 7 | −207.88211 |  | 0.1088 |
| VASP | r2scan+rvv10 (spin) | 500 | Mg4Co4F20 | 11.551 | 7 | −207.79830 |  | 0.0412 |
| VASP | r2scan+rvv10 (spin) | 500 | Mg4Co4F20 | 11.551 | 7 | −207.87623 |  | 0.1132 |
| VASP | r2scan+rvv10 | 600 | Mg4Co4F20 | 10.669 | 7 | −207.15226 | 0.028 | 0.0213 |
| VASP | r2scan+rvv10 | 600 | Mg4Co4F20 | 10.669 | 32 | −207.15394 | 0.046 | 0.0219 |
| VASP | r2scan+rvv10 (spin) | 600 | Mg4Co4F20 | 11.551 | 26 | −207.96203 | −0.049 | 0.1133 |
| VASP | r2scan+rvv10 (spin) | 600 | Mg4Co4F20 | 11.551 | 26 | −207.87089 | 0.078 | 0.0282 |
